# The defects' optical transitions: Ba12Zr2Ti2Si3Ge3Pb2O36, polymorph F1

The nominal charges in Ba12Zr2Ti2Si3Ge3Pb2O36 are Ba +2, Zr +4, Ti +4, Si +4, Ge +4, Pb +4 and O -2.

Light moves an electron faster than the atoms can follow. So a defect absorbs at its level's distance from a band plus the energy by which its new charge then relaxes, and emits at that distance less the relaxation of its old one. Each of those relaxation energies needs one charge calculated with the atoms where the other charge had left them.

The supercell of 60 atoms, the settings of VASP's r²SCAN+rVV10, the formation energy and the crystal's chemical potentials are those of the native point defects. There the perfect cell's energy was −945.5577 eV, and HSE06's band edges gave E_v = 1.870 eV and a gap of 3.69 eV.

In such a cell the atoms screen the old charge q′, and only the electrons screen the new one, q. A unit charge's images cost 0.5345 eV with the electronic permittivity (as DFT gave it for the dielectric response, with principal values of 4.00, 4.08 and 4.11) and 0.1181 eV with the static one, so the relaxed atoms hold a charge p = −q′(1 − 0.1181/0.5345). After Gake, Kumagai, Freysoldt and Oba, the correction is then the old charge's own, less 0.5345(q′ + p)², plus 0.5345(q + p)², less (q + p)C + (q − q′)C′. C is the constant by which the sudden change of potential at the far atoms differs from a point charge's, and C′ is the old charge's such constant, from its table. That point charge is put on the atom with the largest share of the orbital, if that is over a quarter, and otherwise on the defect. A transition's error bar has those two constants' scatter and the two states' change with k. Levels in the gap were taken with common defects first. The list needn't be complete, and some of its defects may be rare.

## The Pb-on-Ba antisite (+2/+1)

Among the native defects, the two relaxed states gave these values.

| State | E_defect − E_perfect (eV) | Far atoms' constant (V) | E_corr (eV) | E_f against the pure elements, at E_F = 0 (eV) |
|---|---|---|---|---|
| Pb-on-Ba antisite at +2 | −31.168 | −0.102 | 0.677 | 2.96 |
| Pb-on-Ba antisite at +1 | −28.337 | −0.100 | 0.218 | 3.46 |

At charge +2, with the atoms of charge +1, VASP ended with these iterations and levels, in eV.

```
       N       E                     dE             d eps       ncg     rms          rms(c)
...
DAV:   9    -0.976400500428E+03    0.55778E-02   -0.38228E-02   664   0.566E-01    0.804E-01
DAV:  10    -0.976395001113E+03    0.54993E-02   -0.31037E-02   600   0.410E-01    0.537E-01
DAV:  11    -0.976393489253E+03    0.15119E-02   -0.10502E-02   600   0.272E-01    0.340E-01
DAV:  12    -0.976393172394E+03    0.31686E-03   -0.18706E-03   504   0.136E-01    0.238E-01
DAV:  13    -0.976392911716E+03    0.26068E-03   -0.91849E-04   432   0.849E-02    0.135E-01
DAV:  14    -0.976392848472E+03    0.63244E-04   -0.62139E-04   328   0.753E-02
   1 F= -.97639285E+03 E0= -.97639134E+03  d E =-.301181E-02

  free  energy   TOTEN  =      -976.39284847 eV
  energy  without entropy=     -976.38983667  energy(sigma->0) =     -976.39134257

 k-point     1 :       0.2300   -0.3130   -0.1670
  band No.  band energies     occupation
    212       2.2604      2.00000
    213       2.2958      2.00000
    214       2.3291      2.00000
    215       2.3502      2.00000
    216       2.4300      2.00000
    217       2.4740      1.95525
    218       2.5308      0.04475
    219       5.4645      0.00000
    220       5.5576      0.00000
    221       7.0594      0.00000
    222       7.0893      0.00000
    223       7.1039      0.00000
```

This single point took 2 min of wall time on 16 CPU cores. Its potentials at the atoms were these, and are compared with those of the old charge's relaxed cell. Its atoms are O 1 to 36, Si 37 to 39, Ti 40 to 41, Ge 42 to 44, Zr 45 to 46, Ba 47 to 57 and Pb 58 to 60.

```
       1 -74.6013       2 -74.5339       3 -73.6973       4 -74.4468       5 -74.0669
       6 -74.1311       7 -73.8789       8 -73.7345       9 -74.4352      10 -74.6150
      11 -74.4790      12 -74.4290      13 -74.2248      14 -74.5874      15 -74.0638
      16 -74.1935      17 -74.5957      18 -74.3656      19 -74.5439      20 -74.7101
      21 -74.5242      22 -74.3529      23 -74.2180      24 -74.1450      25 -74.0657
      26 -73.9862      27 -74.5050      28 -73.7078      29 -74.2113      30 -73.8453
      31 -74.5139      32 -74.5098      33 -74.1260      34 -73.9987      35 -74.1892
      36 -74.5721      37 -87.5487      38 -87.6401      39 -87.5663      40 -57.8478
      41 -57.8215      42 -36.4590      43 -36.5278      44 -36.2836      45 -84.7976
      46 -84.9541      47 -39.1455      48 -39.2265      49 -39.2034      50 -39.2148
      51 -39.1411      52 -39.1014      53 -39.1128      54 -39.0375      55 -39.3432
      56 -39.0236      57 -39.0816      58 -99.2479      59 -98.9110      60 -98.8897
```

Here p = −0.779, and C = 0.194 V with a scatter of 0.087 V, so the correction is 0.218 − 0.5345 × (0.221)² + 0.5345 × (1.221)² − (1.221)(0.194) − (+1)(−0.100) = +0.851 eV. Charge +2 then relaxes by (−976.3913 + (0.851)) − (−976.7258 + (0.677)) = 0.51 eV. At these atoms the hole is spread widely enough to count as a band's, so the defect's own relaxation energy may be larger than this.

At charge +1, with the atoms of charge +2, VASP ended with these iterations and levels, in eV.

```
       N       E                     dE             d eps       ncg     rms          rms(c)
...
DAV:  11    -0.973065148076E+03    0.18320E-01   -0.43926E-01  1344   0.212E+00    0.100E+00
DAV:  12    -0.973074210762E+03   -0.90627E-02   -0.10023E-01  1256   0.866E-01    0.489E-01
DAV:  13    -0.973075611304E+03   -0.14005E-02   -0.14709E-02  1344   0.374E-01    0.295E-01
DAV:  14    -0.973076061577E+03   -0.45027E-03   -0.54824E-03  1216   0.213E-01    0.132E-01
DAV:  15    -0.973076206859E+03   -0.14528E-03   -0.10021E-03  1008   0.992E-02    0.744E-02
DAV:  16    -0.973076215497E+03   -0.86388E-05   -0.35416E-04   664   0.724E-02
   1 F= -.97307622E+03 E0= -.97307622E+03  d E =-.104252E-11  mag=     1.0000

  free  energy   TOTEN  =      -973.07621550 eV
  energy  without entropy=     -973.07621550  energy(sigma->0) =     -973.07621550

 spin component 1
 k-point     1 :       0.2300   -0.3130   -0.1670
  band No.  band energies     occupation
    213       2.3921      1.00000
    214       2.4461      1.00000
    215       2.4936      1.00000
    216       2.5424      1.00000
    217       2.6709      1.00000
    218       3.8482      1.00000
    219       5.2696      0.00000
    220       5.4314      0.00000
    221       6.8696      0.00000
    222       6.9598      0.00000
    223       7.0111      0.00000
    224       7.0612      0.00000
 spin component 2
 k-point     1 :       0.2300   -0.3130   -0.1670
  band No.  band energies     occupation
    212       2.4499      1.00000
    213       2.4746      1.00000
    214       2.5481      1.00000
    215       2.5955      1.00000
    216       2.6682      1.00000
    217       2.7792      1.00000
    218       4.5040      0.00000
    219       5.2747      0.00000
    220       5.4372      0.00000
    221       6.9176      0.00000
    222       6.9762      0.00000
    223       7.0133      0.00000
```

This single point took 2 min of wall time on 16 CPU cores. Its potentials at the atoms were these, and are compared with those of the old charge's relaxed cell. Its atoms are O 1 to 36, Si 37 to 39, Ti 40 to 41, Ge 42 to 44, Zr 45 to 46, Ba 47 to 57 and Pb 58 to 60.

```
       1 -73.6151       2 -74.0924       3 -73.5524       4 -74.3918       5 -74.3450
       6 -73.9546       7 -73.6883       8 -73.6483       9 -73.7978      10 -74.5698
      11 -73.4559      12 -74.3601      13 -74.4227      14 -74.6628      15 -74.1285
      16 -74.2460      17 -74.7281      18 -74.6511      19 -74.6959      20 -74.3581
      21 -74.5726      22 -73.7224      23 -74.3172      24 -73.9253      25 -74.1197
      26 -73.9317      27 -74.7048      28 -73.7648      29 -74.2584      30 -73.6763
      31 -74.5088      32 -74.1872      33 -74.3003      34 -74.0843      35 -74.2955
      36 -74.6281      37 -87.4576      38 -87.4279      39 -87.5158      40 -57.9460
      41 -57.8377      42 -36.2723      43 -36.5157      44 -36.3853      45 -84.8085
      46 -85.1748      47 -39.0780      48 -39.3005      49 -39.3354      50 -39.4500
      51 -39.3960      52 -39.2633      53 -39.2168      54 -39.1745      55 -39.2872
      56 -39.2750      57 -39.2547      58 -97.9305      59 -99.1661      60 -98.9939
```

Here p = −1.558, and C = −0.070 V with a scatter of 0.046 V, so the correction is 0.677 − 0.5345 × (0.442)² + 0.5345 × (−0.558)² − (−0.558)(−0.070) − (−1)(−0.102) = +0.598 eV. Charge +1 then relaxes by (−973.0762 + (0.598)) − (−973.8949 + (0.218)) = 1.20 eV.

The level is the difference of the two formation energies, 3.46 − (2.96) = 0.50 eV above the valence band. A carrier spread out at the other charge's atoms, so the marked energies may be only bounds, with no band shape.

| The carrier comes from or goes to the | Zero-phonon line (eV) | Absorption (eV) | Emission (eV) | Width at 300 K (eV) |
|---|---|---|---|---|
| conduction band | 3.69 − 0.50 = 3.19 | 3.19 + 0.51 = 3.70 ± 0.14 or more | 3.19 − 1.20 = 1.99 ± 0.15 |  |
| valence band | 0.50 | 0.50 + 1.20 = 1.70 ± 0.15 | 0.50 − 0.51 = −0.01 ± 0.14 or less (so no light) |  |

## The Pb-on-Ba antisite (+1/0)

Among the native defects, the two relaxed states gave these values.

| State | E_defect − E_perfect (eV) | Far atoms' constant (V) | E_corr (eV) | E_f against the pure elements, at E_F = 0 (eV) |
|---|---|---|---|---|
| Pb-on-Ba antisite at +1 | −28.337 | −0.100 | 0.218 | 3.46 |
| Pb-on-Ba antisite at 0 | −25.533 | 0.000 | 0.000 | 4.17 |

At charge +1, with the atoms of charge 0, VASP ended with these iterations and levels, in eV.

```
       N       E                     dE             d eps       ncg     rms          rms(c)
...
DAV:  13    -0.973708194525E+03   -0.39566E-02   -0.14661E-01  1352   0.924E-01    0.166E+00
DAV:  14    -0.973702479822E+03    0.57147E-02   -0.45792E-02  1176   0.632E-01    0.101E+00
DAV:  15    -0.973702035101E+03    0.44472E-03   -0.20486E-02  1200   0.354E-01    0.510E-01
DAV:  16    -0.973702976140E+03   -0.94104E-03   -0.97517E-03  1160   0.245E-01    0.227E-01
DAV:  17    -0.973703404832E+03   -0.42869E-03   -0.28145E-03  1064   0.137E-01    0.155E-01
DAV:  18    -0.973703434771E+03   -0.29939E-04   -0.99376E-04   896   0.100E-01
   1 F= -.97370343E+03 E0= -.97370074E+03  d E =-.538355E-02  mag=     1.0000

  free  energy   TOTEN  =      -973.70343477 eV
  energy  without entropy=     -973.69805123  energy(sigma->0) =     -973.70074300

 spin component 1
 k-point     1 :       0.2300   -0.3130   -0.1670
  band No.  band energies     occupation
    213       2.2709      1.00000
    214       2.2946      1.00000
    215       2.3265      1.00000
    216       2.3536      1.00000
    217       2.4090      1.00000
    218       2.4540      1.00000
    219       5.5175      0.00000
    220       5.6020      0.00000
    221       7.0649      0.00000
    222       7.0759      0.00000
    223       7.1279      0.00000
    224       7.1670      0.00000
 spin component 2
 k-point     1 :       0.2300   -0.3130   -0.1670
  band No.  band energies     occupation
    212       2.3150      1.00000
    213       2.3821      1.00000
    214       2.3900      1.00000
    215       2.4203      1.00000
    216       2.5013      0.99982
    217       2.5346      0.88848
    218       2.5691      0.11170
    219       5.5258      0.00000
    220       5.6099      0.00000
    221       7.0598      0.00000
    222       7.0836      0.00000
    223       7.1248      0.00000
```

This single point took 2 min of wall time on 16 CPU cores. Its potentials at the atoms were these, and are compared with those of the old charge's relaxed cell. Its atoms are O 1 to 36, Si 37 to 39, Ti 40 to 41, Ge 42 to 44, Zr 45 to 46, Ba 47 to 57 and Pb 58 to 60.

```
       1 -74.2242       2 -74.5342       3 -73.6611       4 -74.4991       5 -73.9400
       6 -74.1896       7 -73.9400       8 -73.7744       9 -74.0704      10 -74.5997
      11 -74.1389      12 -74.4548      13 -74.1764      14 -74.5294      15 -74.0503
      16 -74.0842      17 -74.5452      18 -74.2688      19 -74.4597      20 -74.4066
      21 -74.4752      22 -74.0085      23 -74.1856      24 -73.9051      25 -74.0464
      26 -74.0237      27 -74.4795      28 -73.6541      29 -74.2532      30 -73.8632
      31 -74.5423      32 -74.3937      33 -74.0911      34 -74.0009      35 -74.2045
      36 -74.4834      37 -87.4827      38 -87.6208      39 -87.4982      40 -57.7589
      41 -57.8391      42 -36.4582      43 -36.4589      44 -36.3182      45 -84.8339
      46 -84.8858      47 -39.2610      48 -39.2866      49 -39.2322      50 -39.2078
      51 -39.2009      52 -39.1652      53 -39.1269      54 -39.0887      55 -39.3582
      56 -39.0866      57 -39.1400      58 -98.9518      59 -98.8945      60 -98.8993
```

Here p = 0.000, and C = 0.198 V with a scatter of 0.109 V, so the correction is 0.000 − 0.5345 × (0.000)² + 0.5345 × (1.000)² − (1.000)(0.198) − (+1)(0.000) = +0.337 eV. Charge +1 then relaxes by (−973.7007 + (0.337)) − (−973.8949 + (0.218)) = 0.31 eV. At these atoms the hole is spread widely enough to count as a band's, so the defect's own relaxation energy may be larger than this.

At charge 0, with the atoms of charge +1, VASP ended with these iterations and levels, in eV.

```
       N       E                     dE             d eps       ncg     rms          rms(c)
...
DAV:   3    -0.970754744879E+03    0.80784E-01   -0.70289E-01   608   0.262E+00    0.243E+00
DAV:   4    -0.970749240589E+03    0.55043E-02   -0.17577E-01   616   0.119E+00    0.875E-01
DAV:   5    -0.970745927595E+03    0.33130E-02   -0.50790E-02   688   0.721E-01    0.345E-01
DAV:   6    -0.970746019540E+03   -0.91945E-04   -0.10664E-02   624   0.276E-01    0.143E-01
DAV:   7    -0.970745900600E+03    0.11894E-03   -0.17018E-03   504   0.120E-01    0.680E-02
DAV:   8    -0.970745936944E+03   -0.36345E-04   -0.57608E-04   408   0.726E-02
   1 F= -.97074594E+03 E0= -.97074594E+03  d E =-.519662E-11

  free  energy   TOTEN  =      -970.74593694 eV
  energy  without entropy=     -970.74593694  energy(sigma->0) =     -970.74593694

 k-point     1 :       0.2300   -0.3130   -0.1670
  band No.  band energies     occupation
    213       2.4440      2.00000
    214       2.5011      2.00000
    215       2.5733      2.00000
    216       2.6692      2.00000
    217       2.7762      2.00000
    218       3.3251      2.00000
    219       5.3416      0.00000
    220       5.4686      0.00000
    221       7.0129      0.00000
    222       7.0727      0.00000
    223       7.1049      0.00000
    224       7.2013      0.00000
```

This single point took 1 min of wall time on 16 CPU cores. Its potentials at the atoms were these, and are compared with those of the old charge's relaxed cell. Its atoms are O 1 to 36, Si 37 to 39, Ti 40 to 41, Ge 42 to 44, Zr 45 to 46, Ba 47 to 57 and Pb 58 to 60.

```
       1 -73.2070       2 -74.2601       3 -73.5077       4 -74.4629       5 -73.8500
       6 -74.1513       7 -73.7489       8 -73.7866       9 -73.7561      10 -74.6398
      11 -73.3062      12 -74.4110      13 -74.3469      14 -74.6798      15 -74.2270
      16 -74.1791      17 -74.6989      18 -74.5629      19 -74.4908      20 -74.0978
      21 -74.5799      22 -73.4954      23 -74.3089      24 -73.6552      25 -74.1815
      26 -73.9251      27 -74.6847      28 -73.6865      29 -74.3599      30 -73.6563
      31 -74.5191      32 -74.2646      33 -74.1659      34 -74.0708      35 -74.3848
      36 -74.6105      37 -87.4001      38 -87.4630      39 -87.5101      40 -57.6922
      41 -57.8475      42 -36.1913      43 -36.4917      44 -36.4218      45 -84.8839
      46 -85.0774      47 -39.2904      48 -39.2961      49 -39.3414      50 -39.3869
      51 -39.3782      52 -39.3211      53 -39.1497      54 -39.2789      55 -39.3705
      56 -39.2926      57 -39.3365      58 -97.7032      59 -99.1403      60 -99.0344
```

Here p = −0.779, and C = −0.126 V with a scatter of 0.138 V, so the correction is 0.218 − 0.5345 × (0.221)² + 0.5345 × (−0.779)² − (−0.779)(−0.126) − (−1)(−0.100) = +0.319 eV. Charge 0 then relaxes by (−970.7459 + (0.319)) − (−971.0903 + (0.000)) = 0.66 eV.

The level is the difference of the two formation energies, 4.17 − (3.46) = 0.72 eV above the valence band. A carrier spread out at the other charge's atoms, so the marked energies may be only bounds, with no band shape.

| The carrier comes from or goes to the | Zero-phonon line (eV) | Absorption (eV) | Emission (eV) | Width at 300 K (eV) |
|---|---|---|---|---|
| conduction band | 3.69 − 0.72 = 2.97 | 2.97 + 0.31 = 3.29 ± 0.12 or more | 2.97 − 0.66 = 2.31 ± 0.14 |  |
| valence band | 0.72 | 0.72 + 0.66 = 1.38 ± 0.14 | 0.72 − 0.31 = 0.40 ± 0.12 or less |  |

## Limits

Only two points fix each parabola, so a large change of structure is described roughly. No transition's strength was calculated, nor the rate at which it would pass without light, so these are where bands would lie and not how bright they would be. An absorption above the gap would be hidden by the crystal's own. The error bars leave out the cell's size and the functional. The Ge-on-Si antisite (0/−1), Ge-on-Si antisite (−1/−2) and Pb-on-Si antisite (0/−1) are left out, as the orbital that would be filled or emptied is centred far from the defect.
